# A search for the first reaction for F1-8: Cs3MgZnNiF9

Its self-consistent runs, the preliminary ones and those for corrections included. Energies and band edges depend on the cutoff and k-points, and different programs and functionals share no zero
| Program | Functional | Cutoff (eV) | Cell | Å³/atom | k-points | Energy (eV) | Pressure (GPa) | Largest force (eV/Å) |
| --- | --- | --- | --- | --- | --- | --- | --- | --- |
| VASP | r2scan+rvv10 (spin) | 500 | Cs3Mg3F9 | 16.094 | 5 | −169.57015 |  | 0.0661 |
| VASP | r2scan+rvv10 | 600 | Cs3Mg3F9 | 15.730 | 4 | −169.55766 | −0.068 | 0.0032 |
| VASP | r2scan+rvv10 | 600 | Cs3Mg3F9 | 15.730 | 16 | −169.55748 | −0.017 | 0.0032 |
| VASP | r2scan+rvv10 (spin) | 500 | Cs2Ni2F6 | 17.634 | 9 | −120.29182 |  | 0.0283 |
| VASP | r2scan+rvv10 (spin) | 600 | Cs2Ni2F6 | 16.860 | 6 | −120.33778 | 0.087 | 0.0014 |
| VASP | r2scan+rvv10 | 500 | Cs2Ni2F6 | 16.860 | 9 | −116.00365 |  | 0.0495 |
| VASP | r2scan+rvv10 (spin) | 500 | Cs2Ni2F6 | 16.860 | 9 | −120.31412 |  | 0.0164 |
| VASP | r2scan+rvv10 (spin) | 500 | Cs2Ni2F6 | 16.860 | 9 | −120.29756 |  | 0.0174 |
| VASP | r2scan+rvv10 (spin) | 500 | Cs4Ni4F12 | 16.860 | 12 | −240.60492 |  | 0.0279 |
| VASP | r2scan+rvv10 (spin) | 500 | Cs2Ni2F6 | 16.860 | 12 | −120.31647 |  | 0.0155 |
| VASP | r2scan+rvv10 (spin) | 600 | Cs2Ni2F6 | 16.860 | 20 | −120.33827 | 0.107 | 0.0018 |
| VASP | r2scan+rvv10 (spin) | 500 | Cs3Zn3F9 | 16.471 | 5 | −172.07350 |  | 0.0624 |
| VASP | r2scan+rvv10 | 600 | Cs3Zn3F9 | 16.168 | 4 | −172.04168 | 0.020 | 0.0035 |
| VASP | r2scan+rvv10 | 600 | Cs3Zn3F9 | 16.168 | 16 | −172.04210 | 0.034 | 0.0036 |
| VASP | r2scan+rvv10 (spin) | 500 | Mg2F4 | 10.794 | 15 | −42.63151 |  | 0.0286 |
| VASP | r2scan+rvv10 | 600 | Mg2F4 | 10.663 | 12 | −42.62252 | −0.068 | 0.0003 |
| VASP | r2scan+rvv10 | 600 | Mg2F4 | 10.663 | 42 | −42.62253 | −0.066 | 0.0005 |
| VASP | r2scan+rvv10 (spin) | 500 | Cs2Ni1F4 | 18.238 | 9 | −95.23220 |  | 0.0278 |
| VASP | r2scan+rvv10 (spin) | 600 | Cs2Ni1F4 | 18.010 | 8 | −95.24961 | 0.093 | 0.0023 |
| VASP | r2scan+rvv10 | 500 | Cs2Ni1F4 | 18.010 | 9 | −93.73828 |  | 0.4612 |
| VASP | r2scan+rvv10 (spin) | 500 | Cs2Ni1F4 | 18.010 | 9 | −95.23767 |  | 0.0174 |
| VASP | r2scan+rvv10 (spin) | 500 | Cs4Ni2F8 | 18.010 | 12 | −190.59183 |  | 0.0221 |
| VASP | r2scan+rvv10 (spin) | 500 | Cs2Ni1F4 | 18.010 | 12 | −95.23608 |  | 0.0188 |
| VASP | r2scan+rvv10 (spin) | 500 | Cs4Ni2F8 | 18.010 | 6 | −190.44454 |  | 0.0108 |
| VASP | r2scan+rvv10 (spin) | 500 | Cs4Ni2F8 | 18.010 | 13 | −190.53342 |  | 0.0062 |
| VASP | r2scan+rvv10 (spin) | 500 | Cs2Ni1F4 | 18.010 | 14 | −95.23952 |  | 0.0191 |
| VASP | r2scan+rvv10 (spin) | 600 | Cs4Ni2F8 | 18.010 | 22 | −190.62544 | −0.275 | 0.0356 |
| VASP | r2scan+rvv10 (spin) | 500 | Cs8Zn6F20 | 18.261 | 6 | −414.40086 |  | 0.0733 |
| VASP | r2scan+rvv10 | 600 | Cs8Zn6F20 | 17.822 | 6 | −414.35885 | 0.003 | 0.0167 |
| VASP | r2scan+rvv10 | 600 | Cs8Zn6F20 | 17.822 | 15 | −414.35894 | 0.056 | 0.0169 |
| VASP | r2scan+rvv10 (spin) | 500 | Mg2F4 | 10.788 | 20 | −42.61829 |  | 0.0567 |
| VASP | r2scan+rvv10 | 600 | Mg2F4 | 10.663 | 16 | −42.62235 | −0.072 | 0.0026 |
| VASP | r2scan+rvv10 | 600 | Mg2F4 | 10.663 | 63 | −42.62247 | −0.071 | 0.0030 |
| VASP | r2scan+rvv10 (spin) | 500 | Cs2Ni1F5 | 20.622 | 8 | −99.53024 |  | 0.7877 |
| VASP | r2scan+rvv10 (spin) | 600 | Cs2Ni1F5 | 20.576 | 8 | −99.61700 | 0.004 | 0.0027 |
| VASP | r2scan+rvv10 (spin) | 600 | Cs2Ni1F5 | 20.576 | 24 | −99.61799 | −0.006 | 0.0036 |
| VASP | r2scan+rvv10 | 500 | Cs2Ni1F5 | 20.576 | 12 | −99.56822 |  | 0.9107 |
| VASP | r2scan+rvv10 (spin) | 500 | Cs2Ni1F5 | 20.576 | 12 | −99.59824 |  | 0.0307 |
| VASP | r2scan+rvv10 (spin) | 500 | Cs4Ni2F10 | 20.576 | 6 | −199.37318 |  | 0.0201 |
| VASP | r2scan+rvv10 (spin) | 500 | Cs2Ni1F5 | 20.576 | 12 | −99.60190 |  | 0.0305 |
| VASP | r2scan+rvv10 (spin) | 500 | Cs4Ni2F10 | 20.576 | 12 | −199.21413 |  | 0.0716 |
| VASP | r2scan+rvv10 (spin) | 500 | Cs4Ni2F10 | 20.576 | 9 | −199.35617 |  | 0.0026 |
| VASP | r2scan+rvv10 (spin) | 500 | Cs2Ni1F5 | 20.576 | 15 | −99.60017 |  | 0.0298 |
| VASP | r2scan+rvv10 (spin) | 500 | Cs4Ni2F10 | 20.576 | 12 | −199.34769 |  | 0.0066 |
| VASP | r2scan+rvv10 (spin) | 500 | Cs2Ni1F5 | 20.576 | 16 | −99.59850 |  | 0.0310 |
| VASP | r2scan+rvv10 | 600 | Cs2Ni1F5 | 20.237 | 9 | −99.64127 | −0.027 | 0.0123 |
| VASP | r2scan+rvv10 | 600 | Cs2Ni1F5 | 20.209 | 12 | −99.71155 | −0.001 | 0.0010 |
| VASP | r2scan+rvv10 | 600 | Cs2Ni1F5 | 20.209 | 42 | −99.67573 | 0.006 | 0.0055 |
| VASP | r2scan+rvv10 (spin) | 500 | Cs2Ni1F6 | 20.549 | 4 | −104.42914 |  | 0.0516 |
| VASP | r2scan+rvv10 | 600 | Cs2Ni1F6 | 18.831 | 3 | −104.52440 | −0.008 | 0.0035 |
| VASP | r2scan+rvv10 | 600 | Cs2Ni1F6 | 18.831 | 10 | −104.52411 | −0.038 | 0.0019 |
